# More states and competing phases in DFT: Ce3Tl2Zn2O9

DFT here is VASP in r²SCAN+rVV10.

S5, as DFT relaxed it:
P1; a 7.735, b 7.762, c 16.119, α 83.1, β 83.1, γ 89.9
Ce 0.613 0.849 0.505
Ce 0.106 0.849 0.507
Ce 0.319 0.550 0.670
Ce 0.395 0.140 0.330
Ce 0.399 0.658 0.336
Ce 0.815 0.559 0.680
Ce 0.106 0.357 0.501
Ce 0.615 0.355 0.498
Ce 0.818 0.061 0.673
Ce 0.898 0.645 0.334
Ce 0.913 0.142 0.334
Ce 0.321 0.075 0.663
Tl 0.702 0.910 0.159
Tl 0.764 0.523 0.940
Tl 0.423 0.219 0.097
Tl 0.243 0.511 0.907
Tl 0.434 0.709 0.062
Tl 0.513 0.236 0.844
Tl 0.781 0.984 0.947
Tl 0.987 0.229 0.072
Zn 0.014 0.781 0.809
Zn 0.047 0.236 0.805
Zn 0.176 0.900 0.198
Zn 0.144 0.432 0.201
Zn 0.197 0.948 0.943
Zn 0.539 0.790 0.810
Zn 0.710 0.465 0.187
Zn 0.028 0.679 0.061
O 0.199 0.484 0.080
O 0.657 0.658 0.256
O 0.004 0.758 0.932
O 0.787 0.790 0.768
O 0.073 0.006 0.749
O 0.075 0.574 0.759
O 0.058 0.150 0.922
O 0.181 0.638 0.253
O 0.838 0.830 0.596
O 0.335 0.829 0.598
O 0.380 0.872 0.424
O 0.126 0.630 0.421
O 0.399 0.916 0.249
O 0.633 0.625 0.420
O 0.081 0.576 0.589
O 0.086 0.089 0.582
O 0.379 0.381 0.404
O 0.160 0.884 0.077
O 0.546 0.281 0.220
O 0.181 0.188 0.240
O 0.825 0.287 0.758
O 0.284 0.289 0.747
O 0.518 0.574 0.757
O 0.535 0.022 0.743
O 0.392 0.807 0.913
O 0.900 0.402 0.255
O 0.344 0.336 0.577
O 0.834 0.330 0.589
O 0.129 0.120 0.415
O 0.639 0.125 0.401
O 0.884 0.375 0.420
O 0.879 0.871 0.425
O 0.595 0.086 0.575
O 0.596 0.579 0.587
O 0.932 0.915 0.255
O 0.811 0.560 0.079
Ce has 7 or 8 O at 2.18–2.54 Å; Tl has 2 to 5 O at 2.34–3.01 Å; Zn has 4 O at 1.89–2.15 Å.

The relaxation of S5 on the coarser k-mesh, printed by the script:
step    energy/eV  volume/Å³  force/(eV/Å)  pressure/GPa  cycles
   1  -1227.62849     940.91        0.3869         2.172      93
   2  -1227.81638    950.794        0.1014         0.474      46
   3  -1227.82695    954.512        0.1109        -0.278      15
   4  -1227.83969    953.336        0.0657        -0.037      14
   5  -1227.84118    953.448        0.0424             0      15
   6  -1227.84264    953.623        0.0323        -0.041      14

VASP's OSZICAR for S5, on the final 3×3×2 k-mesh:
       N       E                     dE             d eps       ncg     rms          rms(c)
DAV:   1    -0.123577558803E+04   -0.12358E+04   -0.24902E+01 12195   0.786E+01    0.259E+01
DAV:   2    -0.123157759721E+04    0.41980E+01   -0.14689E+01 12480   0.222E+01    0.411E+01
DAV:   3    -0.123103546478E+04    0.54213E+00   -0.30078E+00 13290   0.636E+00    0.367E+01
DAV:   4    -0.123011203333E+04    0.92343E+00   -0.38023E-01 14340   0.350E+00    0.309E+01
DAV:   5    -0.122799377843E+04    0.21183E+01   -0.23853E+00 12690   0.173E+01    0.203E+01
DAV:   6    -0.122805240032E+04   -0.58622E-01   -0.26318E+00 12660   0.598E+00    0.115E+01
DAV:   7    -0.122804336926E+04    0.90311E-02   -0.35417E-01 11985   0.336E+00    0.109E+01
DAV:   8    -0.122801443254E+04    0.28937E-01   -0.14497E-01 13605   0.191E+00    0.113E+01
DAV:   9    -0.122797211761E+04    0.42315E-01   -0.23969E-01 14700   0.370E+00    0.712E+00
DAV:  10    -0.122800267389E+04   -0.30556E-01   -0.31989E-01 12615   0.621E+00    0.423E+00
DAV:  11    -0.122785341195E+04    0.14926E+00   -0.11364E-01 12420   0.601E+00    0.388E+00
DAV:  12    -0.122784252430E+04    0.10888E-01   -0.15916E-01 12660   0.147E+00    0.274E+00
DAV:  13    -0.122784388023E+04   -0.13559E-02   -0.29731E-02 12210   0.138E+00    0.218E+00
DAV:  14    -0.122784046455E+04    0.34157E-02   -0.91415E-03 13920   0.919E-01    0.182E+00
DAV:  15    -0.122783890431E+04    0.15602E-02   -0.79877E-03 13020   0.867E-01    0.123E+00
DAV:  16    -0.122783613586E+04    0.27685E-02   -0.55657E-03 13005   0.817E-01    0.959E-01
DAV:  17    -0.122783591921E+04    0.21665E-03   -0.10448E-02 14010   0.509E-01    0.127E+00
DAV:  18    -0.122783631916E+04   -0.39995E-03   -0.39810E-03 11520   0.232E-01    0.159E+00
DAV:  19    -0.122783636627E+04   -0.47111E-04   -0.41471E-04 12540   0.744E-02    0.162E+00
DAV:  20    -0.122783603058E+04    0.33569E-03   -0.51072E-05  7185   0.261E-01    0.150E+00
DAV:  21    -0.122783611311E+04   -0.82531E-04   -0.60291E-03 13440   0.841E-01    0.104E+00
DAV:  22    -0.122783585735E+04    0.25576E-03   -0.13557E-03 11040   0.278E-01    0.963E-01
DAV:  23    -0.122783583689E+04    0.20465E-04   -0.81004E-04 12135   0.196E-01    0.105E+00
DAV:  24    -0.122783588048E+04   -0.43591E-04   -0.17375E-04  9660   0.831E-02    0.995E-01
DAV:  25    -0.122783589329E+04   -0.12817E-04   -0.66891E-05  6510   0.978E-02
   1 F= -.12278359E+04 E0= -.12278359E+04  d E =-.217763E-89

S6, as DFT relaxed it:
P1; a 7.725, b 7.772, c 16.496, α 83.2, β 81.1, γ 89.8
Ce 0.156 0.394 0.493
Ce 0.152 0.894 0.493
Ce 0.465 0.686 0.327
Ce 0.838 0.595 0.660
Ce 0.358 0.602 0.660
Ce 0.459 0.189 0.322
Ce 0.651 0.899 0.493
Ce 0.647 0.391 0.493
Ce 0.957 0.196 0.327
Ce 0.341 0.100 0.657
Ce 0.842 0.116 0.659
Ce 0.947 0.677 0.332
Tl 0.070 0.277 0.837
Tl 0.500 0.253 0.028
Tl 0.732 0.537 0.875
Tl 0.502 0.732 0.063
Tl 0.204 0.584 0.940
Tl 0.771 0.486 0.157
Tl 0.043 0.214 0.064
Tl 0.804 0.978 0.956
Zn 0.286 0.998 0.183
Zn 0.732 0.957 0.194
Zn 0.070 0.849 0.802
Zn 0.501 0.821 0.797
Zn 0.078 0.791 0.114
Zn 0.238 0.453 0.192
Zn 0.536 0.265 0.795
Zn 0.309 0.985 0.937
O 0.457 0.783 0.915
O 0.330 0.336 0.736
O 0.285 0.988 0.064
O 0.220 0.202 0.234
O 0.886 0.937 0.093
O 0.481 0.950 0.240
O 0.112 0.821 0.230
O 0.299 0.823 0.735
O 0.186 0.169 0.405
O 0.184 0.664 0.408
O 0.878 0.371 0.578
O 0.378 0.876 0.572
O 0.127 0.623 0.582
O 0.372 0.372 0.574
O 0.431 0.921 0.407
O 0.929 0.920 0.408
O 0.619 0.618 0.578
O 0.089 0.890 0.913
O 0.581 0.618 0.745
O 0.950 0.666 0.765
O 0.756 0.172 0.244
O 0.736 0.718 0.252
O 0.448 0.474 0.245
O 0.995 0.460 0.253
O 0.218 0.594 0.089
O 0.577 0.044 0.739
O 0.671 0.665 0.415
O 0.675 0.168 0.409
O 0.868 0.874 0.583
O 0.779 0.331 0.745
O 0.621 0.128 0.575
O 0.128 0.123 0.571
O 0.925 0.409 0.415
O 0.434 0.413 0.408
O 0.054 0.076 0.736
O 0.408 0.215 0.904
Ce has 7 or 8 O at 2.15–2.52 Å; Tl has 2 to 4 O at 2.31–2.80 Å; Zn has 4 O at 1.90–2.21 Å.

The relaxation of S6 on the coarser k-mesh, printed by the script:
step    energy/eV  volume/Å³  force/(eV/Å)  pressure/GPa  cycles
   1  -1227.58867    960.921        0.4167         2.096       5
   2  -1227.79121    970.595        0.0675          0.34      34
   3  -1227.78573    975.621        0.0422        -0.154      26
   4  -1227.79127    974.366        0.0136        -0.518      13
   5  -1227.75517    966.695        0.1465         0.188      18
   6  -1227.79362     971.78        0.0341        -0.128      17
   7  -1227.79499    971.774        0.0252        -0.117      17
   8  -1227.79634    971.395        0.0112        -0.062      15

VASP's OSZICAR for S6, on the final 3×3×2 k-mesh:
DAV:  41    -0.122828157338E+04   -0.13426E-02   -0.16409E-01 11790   0.209E+00    0.307E+01
DAV:  42    -0.122814026046E+04    0.14131E+00   -0.47696E-02 12345   0.146E+00    0.301E+01
DAV:  43    -0.122800259909E+04    0.13766E+00   -0.11909E-01 11520   0.176E+00    0.312E+01
DAV:  44    -0.122794604035E+04    0.56559E-01   -0.10213E-01 14040   0.121E+00    0.298E+01
DAV:  45    -0.122791800532E+04    0.28035E-01   -0.18543E-02 12420   0.617E-01    0.285E+01
DAV:  46    -0.122788726349E+04    0.30742E-01   -0.11679E-02 13995   0.417E-01    0.267E+01
DAV:  47    -0.122787238464E+04    0.14879E-01   -0.18741E-02 12480   0.720E-01    0.251E+01
DAV:  48    -0.122785275920E+04    0.19625E-01   -0.98086E-03 12675   0.734E-01    0.255E+01
DAV:  49    -0.122784682439E+04    0.59348E-02   -0.48738E-03 12480   0.374E-01    0.253E+01
DAV:  50    -0.122784702098E+04   -0.19659E-03   -0.22000E-03 11565   0.161E-01    0.249E+01
DAV:  51    -0.122784862514E+04   -0.16042E-02   -0.12805E-04  8205   0.916E-02    0.248E+01
DAV:  52    -0.122782842628E+04    0.20199E-01   -0.16409E-02 11610   0.861E-01    0.228E+01
DAV:  53    -0.122782709322E+04    0.13331E-02   -0.92198E-03 12885   0.353E-01    0.219E+01
DAV:  54    -0.122782914988E+04   -0.20567E-02   -0.10907E-03 11115   0.294E-01    0.216E+01
DAV:  55    -0.122782978471E+04   -0.63484E-03   -0.37382E-03 12105   0.450E-01    0.213E+01
DAV:  56    -0.122782480098E+04    0.49837E-02   -0.31868E-03 13305   0.239E-01    0.209E+01
DAV:  57    -0.122788974477E+04   -0.64944E-01   -0.11457E-01 12900   0.383E+00    0.150E+01
DAV:  58    -0.122785649712E+04    0.33248E-01   -0.64346E-02 10695   0.127E+00    0.152E+01
DAV:  59    -0.122782718952E+04    0.29308E-01   -0.21577E-02 12630   0.840E-01    0.147E+01
DAV:  60    -0.122784796095E+04   -0.20771E-01   -0.11328E-02 11370   0.659E-01    0.138E+01
DAV:  61    -0.122784980785E+04   -0.18469E-02   -0.67518E-03 13545   0.242E-01    0.142E+01
DAV:  62    -0.122784417700E+04    0.56309E-02   -0.16609E-02 12180   0.915E-01    0.147E+01
DAV:  63    -0.122784531310E+04   -0.11361E-02   -0.88359E-03 12765   0.275E-01    0.149E+01
DAV:  64    -0.122783852653E+04    0.67866E-02   -0.27242E-03 13020   0.349E-01    0.149E+01
DAV:  65    -0.122782773129E+04    0.10795E-01   -0.81249E-03 12975   0.651E-01    0.148E+01
DAV:  66    -0.122783040322E+04   -0.26719E-02   -0.86274E-03 14100   0.532E-01    0.148E+01
DAV:  67    -0.122785459312E+04   -0.24190E-01   -0.16818E-02 11745   0.756E-01    0.142E+01
DAV:  68    -0.122783853649E+04    0.16057E-01   -0.10245E-02 11745   0.778E-01    0.144E+01
DAV:  69    -0.122783894529E+04   -0.40881E-03   -0.12297E-02 13260   0.565E-01    0.141E+01
DAV:  70    -0.122783421489E+04    0.47304E-02   -0.67396E-03 13530   0.524E-01    0.144E+01
DAV:  71    -0.122782512444E+04    0.90904E-02   -0.10367E-02 13410   0.100E+00    0.158E+01
DAV:  72    -0.122782378614E+04    0.13383E-02   -0.35991E-02 13275   0.141E+00    0.141E+01
DAV:  73    -0.122780962274E+04    0.14163E-01   -0.22280E-02 12600   0.630E-01    0.145E+01
DAV:  74    -0.122780462875E+04    0.49940E-02   -0.82120E-03 12570   0.729E-01    0.131E+01
DAV:  75    -0.122780352492E+04    0.11038E-02   -0.42713E-03 11670   0.581E-01    0.114E+01
DAV:  76    -0.122780254542E+04    0.97950E-03   -0.75820E-03 13680   0.334E-01    0.111E+01
DAV:  77    -0.122780243312E+04    0.11231E-03   -0.33997E-03 12930   0.336E-01    0.112E+01
DAV:  78    -0.122780211536E+04    0.31775E-03   -0.14550E-03 13965   0.182E-01    0.104E+01
DAV:  79    -0.122780075381E+04    0.13616E-02   -0.60770E-04 11940   0.167E-01    0.102E+01
DAV:  80    -0.122779891623E+04    0.18376E-02   -0.12619E-03 12795   0.203E-01    0.982E+00
DAV:  81    -0.122779868980E+04    0.22643E-03   -0.65049E-04 12660   0.104E-01    0.948E+00
DAV:  82    -0.122779750101E+04    0.11888E-02   -0.48586E-04 11130   0.142E-01    0.893E+00
DAV:  83    -0.122779709643E+04    0.40458E-03   -0.26542E-04 12810   0.640E-02    0.877E+00
DAV:  84    -0.122779659851E+04    0.49792E-03   -0.90182E-05  7815   0.514E-02    0.856E+00
DAV:  85    -0.122779518310E+04    0.14154E-02   -0.82683E-04 12420   0.119E-01    0.778E+00
DAV:  86    -0.122779491790E+04    0.26520E-03   -0.22434E-04 11700   0.557E-02    0.748E+00
DAV:  87    -0.122779457893E+04    0.33898E-03   -0.11808E-04  8100   0.671E-02    0.718E+00
DAV:  88    -0.122779402303E+04    0.55590E-03   -0.22650E-04  9810   0.777E-02    0.671E+00
DAV:  89    -0.122779334830E+04    0.67473E-03   -0.35689E-04 11085   0.100E-01    0.597E+00
DAV:  90    -0.122779280317E+04    0.54513E-03   -0.26722E-04 12075   0.847E-02    0.545E+00
DAV:  91    -0.122779198588E+04    0.81730E-03   -0.49303E-04 11085   0.126E-01    0.467E+00
DAV:  92    -0.122779116239E+04    0.82349E-03   -0.16436E-03 13470   0.227E-01    0.357E+00
DAV:  93    -0.122779106579E+04    0.96601E-04   -0.56186E-04 13680   0.739E-02    0.326E+00
DAV:  94    -0.122779091770E+04    0.14809E-03   -0.21491E-04  8610   0.850E-02    0.284E+00
DAV:  95    -0.122779085783E+04    0.59867E-04   -0.27337E-04 12540   0.730E-02    0.253E+00
DAV:  96    -0.122779083407E+04    0.23767E-04   -0.28437E-05  6525   0.384E-02    0.238E+00
DAV:  97    -0.122779079471E+04    0.39357E-04   -0.30660E-05  5775   0.145E-01    0.195E+00
DAV:  98    -0.122779084488E+04   -0.50172E-04   -0.37507E-04 11175   0.750E-02    0.171E+00
DAV:  99    -0.122779082913E+04    0.15757E-04   -0.46143E-05  6660   0.419E-02
   1 F= -.12277908E+04 E0= -.12277908E+04  d E =-.473485-109

S80, as DFT relaxed it:
C2/m; a 31.323, b 3.823, c 7.832, α 90.0, β 100.9, γ 90.0
Ce 2a 0.000 0.000 0.000
Ce 4i 0.087 0.500 0.319
Ce 4i 0.411 0.000 0.188
Ce 2c 0.000 0.000 0.500
Tl 4i 0.229 0.000 0.322
Tl 4i 0.301 0.000 0.084
Zn 4i 0.352 0.500 0.876
Zn 4i 0.158 0.000 0.601
O 4i 0.359 0.500 0.142
O 4i 0.131 0.500 0.096
O 4i 0.127 0.000 0.348
O 4i 0.222 0.000 0.613
O 4i 0.044 0.500 0.033
O 4i 0.452 0.500 0.216
O 4i 0.456 0.000 0.466
O 4i 0.041 0.000 0.282
O 4i 0.367 0.000 0.395
Ce has 8 O at 2.28–2.49 Å; Tl has 3 or 4 O at 2.33–2.89 Å; Zn has 4 or 5 O at 1.98–2.18 Å.

The relaxation of S80 on the coarser k-mesh, printed by the script:
step   energy/eV  volume/Å³  force/(eV/Å)  pressure/GPa  cycles
   1  -613.49406     453.39         0.333         2.549       5
   2  -613.59188    460.129        0.0323        -0.379      36
   3  -613.59078    458.843        0.0184         0.413      15
   4  -613.59202    459.527         0.007         0.245      17
   5  -613.59227    460.435        0.0064         0.001      17

VASP's OSZICAR for S80, on the final 6×3×2 k-mesh:
       N       E                     dE             d eps       ncg     rms          rms(c)
DAV:   1    -0.613606220811E+03   -0.61361E+03   -0.11166E-04  8488   0.630E-02    0.441E-02
DAV:   2    -0.613606223488E+03   -0.26775E-05   -0.27760E-05  6008   0.320E-02    0.531E-02
DAV:   3    -0.613606224701E+03   -0.12133E-05   -0.55766E-06  3920   0.178E-02    0.655E-02
DAV:   4    -0.613606223868E+03    0.83345E-06   -0.10342E-05  4264   0.586E-02    0.223E-02
DAV:   5    -0.613606224312E+03   -0.44442E-06   -0.43429E-06  3888   0.123E-02
   1 F= -.61360622E+03 E0= -.61360622E+03  d E =-.141349E-52

S216, as DFT relaxed it:
Cm; a 32.661, b 3.757, c 7.866, α 90.0, β 98.2, γ 90.0
Ce 2a 0.332 0.000 0.645
Ce 2a 0.335 0.000 0.144
Ce 2a 0.251 0.500 0.337
Ce 2a 0.417 0.500 0.940
Ce 2a 0.418 0.500 0.447
Ce 2a 0.249 0.500 0.853
Tl 2a 0.109 0.500 0.276
Tl 2a 0.040 0.000 0.001
Tl 2a 0.123 0.500 0.826
Tl 2a 0.040 0.000 0.545
Zn 2a 0.480 0.000 0.734
Zn 2a 0.184 0.000 0.096
Zn 2a 0.180 0.000 0.542
Zn 2a 0.474 0.000 0.226
O 2a 0.455 0.500 0.716
O 2a 0.458 0.500 0.218
O 2a 0.211 0.000 0.778
O 2a 0.125 0.000 0.064
O 2a 0.207 0.500 0.066
O 2a 0.213 0.000 0.341
O 2a 0.464 0.000 0.469
O 2a 0.460 0.000 0.971
O 2a 0.295 0.000 0.370
O 2a 0.293 0.000 0.875
O 2a 0.375 0.500 0.168
O 2a 0.370 0.500 0.666
O 2a 0.376 0.000 0.917
O 2a 0.378 0.000 0.423
O 2a 0.283 0.500 0.614
O 2a 0.290 0.500 0.120
O 2a 0.040 0.500 0.770
O 2a 0.165 0.500 0.500
Ce has 7 or 8 O at 2.25–2.49 Å; Tl has 2 to 5 O at 2.35–3.08 Å (uncounted ones from 3.10); Zn has 4 or 5 O at 1.89–2.08 Å.

The relaxation of S216 on the coarser k-mesh, printed by the script:
step   energy/eV  volume/Å³  force/(eV/Å)  pressure/GPa  cycles
   1  -613.31109    473.738        0.3918         2.066      50
   2  -613.31687    482.569        0.3746         0.822      16
   3   -613.4059     478.22        0.1137          0.15      41
   4  -613.40768    472.956        0.0521         0.679      18
   5   -613.4199    476.268        0.0312         0.248      17
   6  -613.42167    477.675        0.0213         -0.01      19

VASP's OSZICAR for S216, on the final 6×3×2 k-mesh:
       N       E                     dE             d eps       ncg     rms          rms(c)
DAV:   1    -0.613426279294E+03   -0.61343E+03   -0.15354E-04 10856   0.529E-02    0.914E-02
DAV:   2    -0.613426279907E+03   -0.61259E-06   -0.10456E-05  5248   0.271E-02    0.877E-02
DAV:   3    -0.613426279366E+03    0.54102E-06   -0.28463E-06  3912   0.770E-02    0.434E-02
DAV:   4    -0.613426280771E+03   -0.14052E-05   -0.48258E-06  3944   0.538E-02    0.126E-02
DAV:   5    -0.613426279257E+03    0.15138E-05   -0.41830E-06  3960   0.373E-02
   1 F= -.61342628E+03 E0= -.61342628E+03  d E =-.391702E-23

Tl, as DFT relaxed it:
Im-3m; a 3.885, b 3.885, c 3.885, α 90.0, β 90.0, γ 90.0
Tl 2a 0.000 0.000 0.000
Tl has 14 neighbours at 3.36–3.89 Å.

The relaxation of Tl on the coarser k-mesh, printed by the script:
step  energy/eV  volume/Å³  force/(eV/Å)  pressure/GPa  cycles
   1  -52.57913     30.512             0        -1.212       7
   2  -52.58264     29.906             0         -0.61      10
   3  -52.58364     29.322             0         0.059      10

VASP's OSZICAR for Tl, on the final 12×12×12 k-mesh:
       N       E                     dE             d eps       ncg     rms          rms(c)
DAV:   1    -0.526153099154E+02   -0.52615E+02   -0.31772E-01  5248   0.681E+00    0.540E-01
DAV:   2    -0.526028544464E+02    0.12455E-01   -0.26650E-02  5520   0.201E+00    0.164E-01
DAV:   3    -0.526021131023E+02    0.74134E-03   -0.39083E-03  5744   0.757E-01    0.598E-02
DAV:   4    -0.526021539279E+02   -0.40826E-04   -0.16925E-04  5648   0.789E-02    0.691E-03
DAV:   5    -0.526021567196E+02   -0.27917E-05   -0.25215E-06  6144   0.819E-03    0.240E-03
DAV:   6    -0.526021594457E+02   -0.27261E-05   -0.12730E-06  6592   0.395E-03    0.755E-04
DAV:   7    -0.526021595798E+02   -0.13415E-06   -0.11845E-08  3488   0.656E-04
   1 F= -.52602160E+02 E0= -.52600231E+02  d E =-.385712E-02

Tl4O3, as DFT relaxed it:
P21/m; a 7.584, b 3.476, c 10.916, α 90.0, β 109.4, γ 90.0
Tl 2e 0.426 0.750 0.609
Tl 2e 0.066 0.250 0.367
Tl 2e 0.306 0.250 0.854
Tl 2e 0.778 0.250 0.867
O 2e 0.222 0.250 0.599
O 2e 0.475 0.250 0.174
O 2e 0.636 0.250 0.611
Tl has 3 or 6 O at 2.23–2.79 Å.

The relaxation of Tl4O3 on the coarser k-mesh, printed by the script:
step   energy/eV  volume/Å³  force/(eV/Å)  pressure/GPa  cycles
   1  -466.08448    280.253        0.1329        -0.918       9
   2  -466.10356    274.683        0.1252        -0.376      11
   3  -466.11226    270.468        0.0301          0.14      12
   4  -466.11419    271.455        0.0049         0.008      12

VASP's OSZICAR for Tl4O3, on the final 7×3×3 k-mesh:
       N       E                     dE             d eps       ncg     rms          rms(c)
DAV:   1    -0.466274067689E+03   -0.46627E+03   -0.34533E+00  6624   0.306E+01    0.218E+00
DAV:   2    -0.466140825454E+03    0.13324E+00   -0.98573E-01  6080   0.153E+01    0.111E+00
DAV:   3    -0.466121585198E+03    0.19240E-01   -0.17138E-01  6432   0.446E+00    0.584E-01
DAV:   4    -0.466112370347E+03    0.92149E-02   -0.64906E-02  6304   0.266E+00    0.285E-01
DAV:   5    -0.466113462324E+03   -0.10920E-02   -0.28894E-02  5720   0.172E+00    0.159E-01
DAV:   6    -0.466113418467E+03    0.43857E-04   -0.58078E-03  5496   0.827E-01    0.816E-02
DAV:   7    -0.466113367055E+03    0.51412E-04   -0.74245E-04  7200   0.546E-01    0.391E-02
DAV:   8    -0.466113385326E+03   -0.18271E-04   -0.28729E-04  6192   0.176E-01    0.179E-02
DAV:   9    -0.466113389059E+03   -0.37332E-05   -0.50433E-05  5480   0.105E-01    0.942E-03
DAV:  10    -0.466113391726E+03   -0.26666E-05   -0.35613E-06  2520   0.403E-02
   1 F= -.46611339E+03 E0= -.46611339E+03  d E =-.706874E-32

Tl2O3, as DFT relaxed it:
Ia-3; a 10.576, b 10.576, c 10.576, α 90.0, β 90.0, γ 90.0
Tl 8a 0.500 0.000 0.000
Tl 24d 0.217 0.000 0.750
O 48e 0.139 0.367 0.404
Tl has 6 O at 2.22–2.31 Å.

The relaxation of Tl2O3 on the coarser k-mesh, printed by the script:
step    energy/eV  volume/Å³  force/(eV/Å)  pressure/GPa  cycles
   1  -1013.44523     596.55        0.0705        -1.074       7
   2  -1013.46616    591.472        0.0031         0.022      12

VASP's OSZICAR for Tl2O3, on the final 5×5×5 k-mesh:
       N       E                     dE             d eps       ncg     rms          rms(c)
DAV:   1    -0.101344010439E+04   -0.10134E+04   -0.72640E+00  7808   0.167E+01    0.229E+00
DAV:   2    -0.101343387395E+04    0.62304E-02   -0.67782E-01  9016   0.371E+00    0.133E+00
DAV:   3    -0.101344380098E+04   -0.99270E-02   -0.65879E-02  7536   0.175E+00    0.580E-01
DAV:   4    -0.101344720137E+04   -0.34004E-02   -0.64184E-03  9104   0.712E-01    0.116E-01
DAV:   5    -0.101344727028E+04   -0.68914E-04   -0.88612E-04  8992   0.239E-01    0.374E-02
DAV:   6    -0.101344729673E+04   -0.26447E-04   -0.15027E-04  6824   0.846E-02    0.143E-02
DAV:   7    -0.101344730766E+04   -0.10938E-04   -0.36614E-05  4240   0.456E-02
   1 F= -.10134473E+04 E0= -.10134449E+04  d E =-.476874E-02

Ce7O12, as DFT relaxed it:
R-3; a 10.324, b 10.324, c 9.557, α 90.0, β 90.0, γ 120.0
Ce 18f 0.047 0.255 0.654
Ce 3a 0.000 0.000 0.000
O 18f 0.371 0.881 0.560
O 18f 0.220 0.185 0.603
Ce has 6 or 7 O at 2.28–2.61 Å.

The relaxation of Ce7O12 on the coarser k-mesh, printed by the script:
step   energy/eV  volume/Å³  force/(eV/Å)  pressure/GPa  cycles
   1  -355.47591    295.612        0.1054        -0.605       5
   2  -355.47588    295.612        0.1046        -0.609       5
   3  -355.47587    295.612         0.106        -0.604       5
   4  -355.48687    293.904        0.0215         0.119      16
   5  -355.48705    294.176         0.006        -0.093      26
   6  -355.48672     294.04        0.0032         0.086      19

VASP's OSZICAR for Ce7O12, on the final 5×5×5 k-mesh:
       N       E                     dE             d eps       ncg     rms          rms(c)
DAV:   1    -0.355561430122E+03   -0.35556E+03   -0.64352E-04 18672   0.535E-02    0.326E-01
DAV:   2    -0.355561498774E+03   -0.68652E-04   -0.10113E-03 18147   0.968E-02    0.449E-01
DAV:   3    -0.355561271754E+03    0.22702E-03   -0.40810E-04 16923   0.707E-02    0.471E-02
DAV:   4    -0.355561318593E+03   -0.46838E-04   -0.17936E-05 13539   0.202E-02    0.358E-02
DAV:   5    -0.355561319495E+03   -0.90234E-06   -0.16117E-06 10785   0.853E-03
   1 F= -.35556132E+03 E0= -.35548810E+03  d E =-.146431E+00  mag=     4.0000
